# A search under pressure: K3RbV8Ag3AuO24

DFT here is VASP in r²SCAN+rVV10.

P1 at 2 GPa, as DFT relaxed it:
P1; a 7.103, b 8.394, c 9.778, α 92.9, β 111.2, γ 102.3
K 0.268 0.013 0.522
K 0.016 0.834 0.117
K 0.759 0.009 0.512
Rb 0.518 0.844 0.106
V 0.177 0.440 0.633
V 0.553 0.746 0.725
V 0.329 0.579 0.366
V 0.961 0.254 0.288
V 0.678 0.441 0.631
V 0.049 0.751 0.725
V 0.829 0.578 0.363
V 0.456 0.256 0.283
Ag 0.095 0.445 0.977
Ag 0.183 0.138 0.907
Ag 0.594 0.420 0.976
Au 0.761 0.120 0.920
O 0.242 0.315 0.325
O 0.423 0.764 0.466
O 0.256 0.405 0.808
O 0.913 0.054 0.279
O 0.269 0.705 0.682
O 0.620 0.959 0.739
O 0.432 0.505 0.611
O 0.080 0.254 0.533
O 0.076 0.512 0.394
O 0.636 0.706 0.894
O 0.879 0.286 0.102
O 0.249 0.616 0.194
O 0.740 0.308 0.320
O 0.926 0.765 0.458
O 0.755 0.410 0.806
O 0.391 0.054 0.270
O 0.762 0.701 0.670
O 0.100 0.957 0.730
O 0.935 0.506 0.611
O 0.582 0.255 0.531
O 0.577 0.514 0.391
O 0.117 0.717 0.898
O 0.377 0.299 0.105
O 0.754 0.609 0.189
K has 6 or 9 O at 2.65–3.09 Å; Rb has 6 O at 2.77–2.83 Å; V has 4 O at 1.62–1.89 Å (and the next at 2.10), not counting longer bonds; Ag has 2 or 6 O at 2.07–2.56 Å; Au has 2 O at 1.97–1.99 Å.

VASP's OSZICAR for P1 at 2 GPa, and the stress from its OUTCAR, to which the script adds a correction for the finite basis (the Pulay stress):
       N       E                     dE             d eps       ncg     rms          rms(c)
DAV:   1    -0.504432780880E+03   -0.50443E+03   -0.12537E+01 15752   0.539E+01    0.305E+01
DAV:   2    -0.505472357803E+03   -0.10396E+01   -0.13982E+01 16264   0.748E+01    0.288E+01
DAV:   3    -0.499954937283E+03    0.55174E+01   -0.67288E+00 15416   0.638E+01    0.168E+01
DAV:   4    -0.499565744696E+03    0.38919E+00   -0.20591E+00 16080   0.254E+01    0.669E+00
DAV:   5    -0.499319833105E+03    0.24591E+00   -0.95519E-01 16144   0.140E+01    0.229E+00
DAV:   6    -0.499274618503E+03    0.45215E-01   -0.13435E-01 16264   0.602E+00    0.140E+00
DAV:   7    -0.499275259799E+03   -0.64130E-03   -0.55812E-02 17096   0.271E+00    0.807E-01
DAV:   8    -0.499273564892E+03    0.16949E-02   -0.12989E-02 16952   0.149E+00    0.426E-01
DAV:   9    -0.499273684890E+03   -0.12000E-03   -0.45382E-03 17032   0.694E-01    0.442E-01
DAV:  10    -0.499273819293E+03   -0.13440E-03   -0.15481E-03 17080   0.496E-01    0.199E-01
DAV:  11    -0.499273729009E+03    0.90285E-04   -0.72192E-04 16864   0.331E-01    0.149E-01
DAV:  12    -0.499273753273E+03   -0.24264E-04   -0.26228E-04 16440   0.154E-01    0.578E-02
DAV:  13    -0.499273767359E+03   -0.14086E-04   -0.86020E-05 12152   0.977E-02    0.404E-02
DAV:  14    -0.499273768292E+03   -0.93352E-06   -0.37528E-05  9192   0.101E-01
   1 F= -.49927377E+03 E0= -.49927377E+03  d E =-.101423E-57
  in kB      11.97384    12.15670    12.07137    -0.00368    -0.01265     0.04319
  external pressure =       12.07 kB  Pullay stress =        0.00 kB

P2 at 2 GPa, as DFT relaxed it:
P1; a 7.104, b 8.454, c 9.778, α 93.7, β 111.2, γ 102.2
K 0.015 0.834 0.117
K 0.759 0.010 0.514
K 0.518 0.834 0.114
Rb 0.267 0.015 0.522
V 0.175 0.442 0.633
V 0.553 0.745 0.730
V 0.330 0.579 0.367
V 0.957 0.254 0.286
V 0.678 0.442 0.632
V 0.051 0.750 0.730
V 0.826 0.578 0.363
V 0.455 0.257 0.280
Ag 0.094 0.447 0.977
Ag 0.180 0.140 0.910
Ag 0.592 0.421 0.975
Au 0.762 0.121 0.923
O 0.239 0.311 0.323
O 0.432 0.762 0.470
O 0.252 0.404 0.806
O 0.896 0.055 0.270
O 0.267 0.705 0.681
O 0.626 0.956 0.743
O 0.431 0.504 0.613
O 0.070 0.259 0.527
O 0.076 0.516 0.393
O 0.627 0.709 0.900
O 0.879 0.293 0.101
O 0.253 0.619 0.196
O 0.740 0.314 0.318
O 0.917 0.763 0.462
O 0.753 0.408 0.806
O 0.398 0.056 0.260
O 0.764 0.697 0.680
O 0.093 0.955 0.735
O 0.936 0.509 0.614
O 0.587 0.258 0.527
O 0.575 0.513 0.392
O 0.131 0.721 0.904
O 0.377 0.305 0.105
O 0.750 0.612 0.190
K has 6 or 8 O at 2.66–2.97 Å; Rb has 9 O at 2.71–3.13 Å; V has 4 O at 1.62–1.89 Å (and the next at 2.08), not counting longer bonds; Ag has 2 or 6 O at 2.06–2.57 Å; Au has 2 O at 1.96–1.99 Å.

VASP's OSZICAR for P2 at 2 GPa, and the stress from its OUTCAR, to which the script adds a correction for the finite basis (the Pulay stress):
       N       E                     dE             d eps       ncg     rms          rms(c)
DAV:   1    -0.502375388875E+03   -0.50238E+03   -0.11718E+01 15808   0.456E+01    0.143E+01
DAV:   2    -0.503655086633E+03   -0.12797E+01   -0.11030E+01 16096   0.610E+01    0.203E+01
DAV:   3    -0.499258760766E+03    0.43963E+01   -0.39444E+00 15008   0.459E+01    0.440E+00
DAV:   4    -0.499194285424E+03    0.64475E-01   -0.88016E-01 16496   0.808E+00    0.310E+00
DAV:   5    -0.499187150330E+03    0.71351E-02   -0.18605E-01 16392   0.576E+00    0.236E+00
DAV:   6    -0.499177914069E+03    0.92363E-02   -0.42805E-02 15112   0.369E+00    0.133E+00
DAV:   7    -0.499176824292E+03    0.10898E-02   -0.22689E-02 16968   0.166E+00    0.476E-01
DAV:   8    -0.499176216320E+03    0.60797E-03   -0.74539E-03 16816   0.129E+00    0.273E-01
DAV:   9    -0.499175934090E+03    0.28223E-03   -0.21006E-03 17008   0.554E-01    0.264E-01
DAV:  10    -0.499175996781E+03   -0.62691E-04   -0.81495E-04 17112   0.245E-01    0.195E-01
DAV:  11    -0.499176009949E+03   -0.13168E-04   -0.32782E-04 16624   0.171E-01    0.549E-02
DAV:  12    -0.499176028502E+03   -0.18553E-04   -0.14397E-04 13680   0.150E-01    0.539E-02
DAV:  13    -0.499176024398E+03    0.41033E-05   -0.51480E-05 10232   0.945E-02
   1 F= -.49917602E+03 E0= -.49917602E+03  d E =-.222737E-46
  in kB      12.40360    12.41040    12.50477     0.01465     0.07438     0.05514
  external pressure =       12.44 kB  Pullay stress =        0.00 kB

S1 at 2 GPa, as DFT relaxed it:
C2; a 10.582, b 9.653, c 11.358, α 90.0, β 101.1, γ 90.0
K 4c 0.003 0.309 0.766
K 2a 0.000 0.702 0.000
Rb 2b 0.000 0.686 0.500
V 4c 0.799 0.589 0.735
V 4c 0.222 0.403 0.516
V 4c 0.223 0.590 0.764
V 4c 0.212 0.416 0.015
Ag 4c 0.015 0.913 0.736
Ag 2a 0.000 0.095 0.000
Au 2b 0.000 0.214 0.500
O 4c 0.859 0.491 0.868
O 4c 0.148 0.494 0.384
O 4c 0.163 0.479 0.638
O 4c 0.642 0.600 0.719
O 4c 0.376 0.425 0.540
O 4c 0.382 0.581 0.797
O 4c 0.176 0.749 0.731
O 4c 0.809 0.230 0.503
O 4c 0.867 0.743 0.756
O 4c 0.156 0.521 0.885
O 4c 0.841 0.257 0.015
O 4c 0.371 0.418 0.050
K has 7 or 8 O at 2.61–2.92 Å; Rb has 8 O at 2.74–2.97 Å; V has 4 O at 1.62–1.81 Å; Ag has 6 O at 2.28–2.50 Å; Au has 2 O at 2.03 Å.

VASP's OSZICAR for S1 at 2 GPa, and the stress from its OUTCAR, to which the script adds a correction for the finite basis (the Pulay stress):
       N       E                     dE             d eps       ncg     rms          rms(c)
DAV:   1    -0.499437650152E+03   -0.49944E+03   -0.81898E+00 11520   0.256E+01    0.132E+01
DAV:   2    -0.499738226300E+03   -0.30058E+00   -0.25188E+00 12088   0.285E+01    0.116E+01
DAV:   3    -0.499030189098E+03    0.70804E+00   -0.13447E+00 11496   0.223E+01    0.853E+00
DAV:   4    -0.499028757810E+03    0.14313E-02   -0.30003E-01 12288   0.684E+00    0.496E+00
DAV:   5    -0.498967769497E+03    0.60988E-01   -0.12698E-01 12304   0.616E+00    0.153E+00
DAV:   6    -0.498956387866E+03    0.11382E-01   -0.34232E-02 12176   0.252E+00    0.402E-01
DAV:   7    -0.498956592173E+03   -0.20431E-03   -0.10584E-02 12648   0.769E-01    0.538E-01
DAV:   8    -0.498956702268E+03   -0.11010E-03   -0.18476E-03 12560   0.380E-01    0.183E-01
DAV:   9    -0.498956760114E+03   -0.57846E-04   -0.69061E-04 12624   0.230E-01    0.132E-01
DAV:  10    -0.498956750653E+03    0.94615E-05   -0.31199E-04 12080   0.182E-01    0.593E-02
DAV:  11    -0.498956746645E+03    0.40083E-05   -0.12164E-04  9696   0.111E-01    0.400E-02
DAV:  12    -0.498956756563E+03   -0.99187E-05   -0.84150E-05  9040   0.867E-02
   1 F= -.49895676E+03 E0= -.49895676E+03  d E =-.216350E-50
  in kB      13.64018    14.01873    13.72312     0.00000    -0.00000    -0.11683
  external pressure =       13.79 kB  Pullay stress =        0.00 kB

AgAu3 at 2 GPa, as DFT relaxed it:
Pm-3m; a 4.078, b 4.078, c 4.078, α 90.0, β 90.0, γ 90.0
Ag 1b 0.500 0.500 0.500
Au 3d 0.500 0.000 0.000
Ag has 12 neighbours at 2.88 Å; Au has 12 neighbours at 2.88 Å.

VASP's OSZICAR for AgAu3 at 2 GPa, and the stress from its OUTCAR, to which the script adds a correction for the finite basis (the Pulay stress):
       N       E                     dE             d eps       ncg     rms          rms(c)
DAV:   1    -0.167381096745E+03   -0.16738E+03   -0.17713E+00  7312   0.157E+01    0.560E+00
DAV:   2    -0.167276258851E+03    0.10484E+00   -0.46660E-01  8528   0.131E+01    0.519E+00
DAV:   3    -0.167274895938E+03    0.13629E-02   -0.44862E-02  6336   0.263E+00    0.325E+00
DAV:   4    -0.167274739177E+03    0.15676E-03   -0.70589E-03  7696   0.885E-01    0.125E-01
DAV:   5    -0.167274647176E+03    0.92001E-04   -0.73409E-04  7264   0.559E-01    0.590E-02
DAV:   6    -0.167274667416E+03   -0.20240E-04   -0.77307E-05  8544   0.116E-01    0.165E-02
DAV:   7    -0.167274675764E+03   -0.83478E-05   -0.76415E-06  5696   0.338E-02    0.357E-03
DAV:   8    -0.167274676842E+03   -0.10786E-05   -0.30841E-07  3664   0.889E-03
   1 F= -.16727468E+03 E0= -.16727183E+03  d E =-.568451E-02
  in kB      18.27346    18.27346    18.27346     0.00000    -0.00000    -0.00000
  external pressure =       18.27 kB  Pullay stress =        0.00 kB

AgAuO2 at 2 GPa, as DFT relaxed it:
P21/c; a 5.697, b 3.669, c 5.473, α 90.0, β 105.6, γ 90.0
Ag 2b 0.500 0.500 0.500
Au 2c 0.000 0.500 0.000
O 4e 0.202 0.189 0.279
Ag has 2 O at 2.13 Å; Au has 4 O at 2.00 Å.

VASP's OSZICAR for AgAuO2 at 2 GPa, and the stress from its OUTCAR, to which the script adds a correction for the finite basis (the Pulay stress):
       N       E                     dE             d eps       ncg     rms          rms(c)
DAV:   1    -0.161327880304E+03   -0.16133E+03   -0.24288E+00  9536   0.195E+01    0.706E+00
DAV:   2    -0.161318136438E+03    0.97439E-02   -0.15619E-01 10856   0.684E+00    0.398E+00
DAV:   3    -0.161316799590E+03    0.13368E-02   -0.14548E-02 10440   0.178E+00    0.115E+00
DAV:   4    -0.161316883160E+03   -0.83570E-04   -0.14920E-03 10160   0.506E-01    0.140E-01
DAV:   5    -0.161316853925E+03    0.29236E-04   -0.33499E-04 11224   0.233E-01    0.505E-02
DAV:   6    -0.161316869928E+03   -0.16003E-04   -0.30176E-05  7088   0.890E-02    0.280E-02
DAV:   7    -0.161316880494E+03   -0.10566E-04   -0.83685E-06  4760   0.433E-02    0.970E-03
DAV:   8    -0.161316879460E+03    0.10342E-05   -0.21868E-06  3872   0.276E-02
   1 F= -.16131688E+03 E0= -.16131688E+03  d E =-.110383E-45
  in kB      14.81930    15.26100    15.02745     0.00000     0.00000     0.22874
  external pressure =       15.04 kB  Pullay stress =        0.00 kB

VAgO3 at 2 GPa, as DFT relaxed it:
Cm; a 17.663, b 3.558, c 7.863, α 90.0, β 104.4, γ 90.0
V 2a 0.321 0.000 0.441
V 2a 0.372 0.500 0.780
V 2a 0.180 0.500 0.562
V 2a 0.132 0.000 0.223
Ag 2a 0.255 0.000 0.957
Ag 2a 0.000 0.000 0.499
Ag 2a 0.453 0.000 0.138
Ag 2a 0.050 0.500 0.867
O 2a 0.153 0.500 0.287
O 2a 0.239 0.500 0.767
O 2a 0.411 0.000 0.410
O 2a 0.124 0.000 0.005
O 2a 0.350 0.000 0.720
O 2a 0.378 0.500 0.997
O 2a 0.311 0.500 0.508
O 2a 0.262 0.000 0.240
O 2a 0.192 0.000 0.501
O 2a 0.466 0.500 0.770
O 2a 0.038 0.000 0.233
O 2a 0.090 0.500 0.592
V has 4 O at 1.65–1.88 Å (and the next at 2.09), not counting longer bonds; Ag has 4 to 6 O at 2.20–2.44 Å.

VASP's OSZICAR for VAgO3 at 2 GPa, and the stress from its OUTCAR, to which the script adds a correction for the finite basis (the Pulay stress):
       N       E                     dE             d eps       ncg     rms          rms(c)
DAV:   1    -0.246657388702E+03   -0.24666E+03   -0.61660E+00 14776   0.324E+01    0.971E+00
DAV:   2    -0.249568063514E+03   -0.29107E+01   -0.11754E+01 14536   0.816E+01    0.146E+01
DAV:   3    -0.245429311207E+03    0.41388E+01   -0.27514E+00 14704   0.371E+01    0.379E+00
DAV:   4    -0.245315890985E+03    0.11342E+00   -0.49137E-01 14904   0.885E+00    0.166E+00
DAV:   5    -0.245295344885E+03    0.20546E-01   -0.12610E-01 15024   0.486E+00    0.780E-01
DAV:   6    -0.245292437012E+03    0.29079E-02   -0.41327E-02 14880   0.324E+00    0.480E-01
DAV:   7    -0.245290579899E+03    0.18571E-02   -0.82855E-03 15056   0.139E+00    0.278E-01
DAV:   8    -0.245290346571E+03    0.23333E-03   -0.24332E-03 14520   0.856E-01    0.173E-01
DAV:   9    -0.245290395872E+03   -0.49300E-04   -0.80594E-04 14952   0.440E-01    0.130E-01
DAV:  10    -0.245290195066E+03    0.20081E-03   -0.29009E-04 14944   0.340E-01    0.446E-02
DAV:  11    -0.245290187094E+03    0.79719E-05   -0.16016E-04 14352   0.149E-01    0.162E-02
DAV:  12    -0.245290190229E+03   -0.31347E-05   -0.13768E-05  7328   0.518E-02
   1 F= -.24529019E+03 E0= -.24529019E+03  d E =-.156133E-12
  in kB      10.32784    10.36841    10.13070     0.00000    -0.00000    -0.02684
  external pressure =       10.28 kB  Pullay stress =        0.00 kB

RbV3O8 at 2 GPa, as DFT relaxed it:
P21/m; a 4.930, b 8.225, c 7.571, α 90.0, β 95.6, γ 90.0
Rb 2e 0.057 0.750 0.426
V 4f 0.435 0.052 0.190
V 2e 0.069 0.750 0.916
O 4f 0.106 0.095 0.245
O 4f 0.436 0.072 0.665
O 2e 0.148 0.250 0.941
O 2e 0.580 0.250 0.265
O 4f 0.690 0.413 0.006
Rb has 10 O at 2.80–3.17 Å.

VASP's OSZICAR for RbV3O8 at 2 GPa, and the stress from its OUTCAR, to which the script adds a correction for the finite basis (the Pulay stress):
       N       E                     dE             d eps       ncg     rms          rms(c)
DAV:   1    -0.282891600398E+03   -0.28289E+03   -0.60608E+00  7204   0.442E+01    0.118E+01
DAV:   2    -0.284155828088E+03   -0.12642E+01   -0.79233E+00  7784   0.697E+01    0.179E+01
DAV:   3    -0.280521321083E+03    0.36345E+01   -0.21272E+00  7192   0.495E+01    0.236E+00
DAV:   4    -0.280524233546E+03   -0.29125E-02   -0.50155E-01  7568   0.507E+00    0.190E+00
DAV:   5    -0.280507743550E+03    0.16490E-01   -0.67651E-02  7896   0.575E+00    0.116E+00
DAV:   6    -0.280498851834E+03    0.88917E-02   -0.17373E-02  8048   0.199E+00    0.576E-01
DAV:   7    -0.280498175312E+03    0.67652E-03   -0.76215E-03  8064   0.118E+00    0.544E-01
DAV:   8    -0.280498391050E+03   -0.21574E-03   -0.18218E-03  8064   0.489E-01    0.379E-01
DAV:   9    -0.280498436522E+03   -0.45473E-04   -0.11952E-03  7952   0.352E-01    0.209E-01
DAV:  10    -0.280498096664E+03    0.33986E-03   -0.46568E-04  8064   0.380E-01    0.140E-01
DAV:  11    -0.280498071294E+03    0.25370E-04   -0.17413E-04  8016   0.953E-02    0.128E-01
DAV:  12    -0.280498061039E+03    0.10255E-04   -0.42461E-05  5312   0.553E-02    0.985E-02
DAV:  13    -0.280498021135E+03    0.39904E-04   -0.52314E-05  5160   0.772E-02    0.550E-02
DAV:  14    -0.280498015059E+03    0.60768E-05   -0.26445E-05  3760   0.471E-02
   1 F= -.28049802E+03 E0= -.28049802E+03  d E =-.505128E-12
  in kB      11.80025    11.74971    11.20677     0.00000     0.00000     0.16506
  external pressure =       11.59 kB  Pullay stress =        0.00 kB

KVO3 at 2 GPa, as DFT relaxed it:
Pbcm; a 5.013, b 10.424, c 5.541, α 90.0, β 90.0, γ 90.0
K 4d 0.561 0.895 0.250
V 4d 0.969 0.157 0.250
O 4d 0.905 0.513 0.250
O 4d 0.360 0.649 0.250
O 4c 0.087 0.250 0.500
K has 8 O at 2.64–2.98 Å; V has 4 O at 1.63–1.79 Å.

VASP's OSZICAR for KVO3 at 2 GPa, and the stress from its OUTCAR, to which the script adds a correction for the finite basis (the Pulay stress):
       N       E                     dE             d eps       ncg     rms          rms(c)
DAV:   1    -0.216931941464E+03   -0.21693E+03   -0.37050E+00  6880   0.253E+01    0.510E+00
DAV:   2    -0.217061425210E+03   -0.12948E+00   -0.15957E+00  7096   0.319E+01    0.636E+00
DAV:   3    -0.216511603181E+03    0.54982E+00   -0.41862E-01  6904   0.193E+01    0.947E-01
DAV:   4    -0.216515984401E+03   -0.43812E-02   -0.83332E-02  7456   0.220E+00    0.389E-01
DAV:   5    -0.216515964569E+03    0.19832E-04   -0.47843E-03  7360   0.700E-01    0.193E-01
DAV:   6    -0.216515887633E+03    0.76936E-04   -0.95086E-04  7328   0.383E-01    0.786E-02
DAV:   7    -0.216515883039E+03    0.45940E-05   -0.12836E-04  6224   0.118E-01    0.309E-02
DAV:   8    -0.216515878312E+03    0.47273E-05   -0.21184E-05  4024   0.836E-02
   1 F= -.21651588E+03 E0= -.21651588E+03  d E =-.151526E-52
  in kB      13.90242    13.97812    13.82835     0.00000     0.00000     0.00000
  external pressure =       13.90 kB  Pullay stress =        0.00 kB

RbVO3 at 2 GPa, as DFT relaxed it:
Pbcm; a 5.094, b 11.094, c 5.614, α 90.0, β 90.0, γ 90.0
Rb 4d 0.934 0.899 0.750
V 4d 0.459 0.663 0.750
O 4c 0.432 0.250 0.500
O 4d 0.589 0.528 0.750
O 4d 0.863 0.152 0.750
Rb has 8 O at 2.82–3.04 Å; V has 4 O at 1.63–1.79 Å.

VASP's OSZICAR for RbVO3 at 2 GPa, and the stress from its OUTCAR, to which the script adds a correction for the finite basis (the Pulay stress):
       N       E                     dE             d eps       ncg     rms          rms(c)
DAV:   1    -0.247677091062E+03   -0.24768E+03   -0.51343E+00  7128   0.271E+01    0.640E+00
DAV:   2    -0.247372997571E+03    0.30409E+00   -0.10806E+00  7328   0.207E+01    0.319E+00
DAV:   3    -0.247370892544E+03    0.21050E-02   -0.30548E-01  7776   0.956E+00    0.341E+00
DAV:   4    -0.247341372823E+03    0.29520E-01   -0.72145E-02  7776   0.451E+00    0.213E+00
DAV:   5    -0.247345238943E+03   -0.38661E-02   -0.28646E-02  7776   0.162E+00    0.788E-01
DAV:   6    -0.247343558995E+03    0.16799E-02   -0.10352E-02  7776   0.140E+00    0.429E-01
DAV:   7    -0.247343771068E+03   -0.21207E-03   -0.45980E-03  7752   0.483E-01    0.559E-01
DAV:   8    -0.247343891315E+03   -0.12025E-03   -0.12415E-03  7776   0.303E-01    0.479E-01
DAV:   9    -0.247343932503E+03   -0.41188E-04   -0.44899E-04  7768   0.146E-01    0.745E-01
DAV:  10    -0.247343942885E+03   -0.10383E-04   -0.28905E-04  7712   0.162E-01    0.510E-01
DAV:  11    -0.247343950453E+03   -0.75680E-05   -0.80581E-05  5880   0.829E-02    0.469E-01
DAV:  12    -0.247343953360E+03   -0.29070E-05   -0.23004E-05  4000   0.446E-02
   1 F= -.24734395E+03 E0= -.24734395E+03  d E =-.196995E-63
  in kB      13.05295    13.24567    13.34321     0.00000     0.00000     0.00000
  external pressure =       13.21 kB  Pullay stress =        0.00 kB
